# Thermal expansion and heat capacity: Sr2HSN, polymorph S7

The nominal charges in Sr2HSN are Sr +2, H +1, S -2 and N -3.

Thermal expansion and heat capacity of polymorph S7, from harmonic phonons in the learned potential
| At 300 K | Value | Error bar | The bar covers |
| --- | --- | --- | --- |
| Volume expansion, first order (10⁻⁶/K) | 37.8 | ±3.0 | supercell, mesh and strain; the two theories |
| Volume expansion, quasi-harmonic over volume (10⁻⁶/K) | 40.7 | ±2.9 | the two theories; the fit's range |
| Grüneisen parameter, αBV/Cv | 1.16 | ±0.09 | supercell, mesh and strain; the two theories |
| Cp (J/(K mol of atoms)) | 20.43 | ±0.05 | supercell, mesh and strain; the expansion's bar |
| Vibrational entropy (J/(K mol of atoms)) | 25.82 | ±0.03 | supercell, mesh and strain |
| Static bulk modulus (GPa) | 53.8 | ±0.1 | supercell, mesh and strain |
| Bulk modulus, quasi-harmonic over volume (GPa) | 50.2 | ±0.1 | the fit's range |
| Cp (J/(g K)) | 0.460 | ±0.001 | supercell, mesh and strain; the expansion's bar |
| Debye temperature of the hot limit, from the mean square frequency (K) | 1664 | not calculated | nothing |

Linear expansion of S7 at 300 K, to first order (10⁻⁶/K)
| Run | Along a | Along b | Along c | Least principal value | Middle | Greatest |
| --- | --- | --- | --- | --- | --- | --- |
| Main | 8.5 | 13.7 | 15.4 | 7.6 | 13.7 | 16.5 |
| Repeated with other settings | 9.4 | 13.8 | 15.0 | 8.4 | 13.8 | 16.3 |

Against temperature
| T (K) | Volume expansion, first order (10⁻⁶/K) | Volume expansion, quasi-harmonic over volume (10⁻⁶/K) | Cp, first order (J/(g K)) | Bulk modulus, quasi-harmonic over volume (GPa) |
| --- | --- | --- | --- | --- |
| 100 | 21.3 | 22.1 | 0.260 | 52.4 |
| 200 | 33.2 | 35.0 | 0.400 | 51.3 |
| 300 | 37.8 | 40.7 | 0.460 | 50.2 |
| 400 | 40.0 | 44.1 | 0.490 | 49.0 |
| 600 | 41.9 | 48.6 | 0.519 | 46.6 |
| 900 | 42.9 | 54.1 | 0.544 | 42.9 |

Sources of the error bar on the first-order volume expansion of S7, added in quadrature
| Source | Arithmetic | Change (10⁻⁶/K) |
| --- | --- | --- |
| supercell, mesh and strain | 38.44 − 37.82 | 0.62 |
| the two theories | 40.73 − 37.82 | 2.91 |

Limits and warnings
No bar covers anharmonicity beyond the quasi-harmonic level or the functional's error.
In S7 53% of the rms force at 100 K isn't harmonic, so its values at that temperature and above are rough.
No separate long-range electric term is added to the phonons, so the splitting of longitudinal from transverse optical modes is missing at Γ and rough near it.
Values above room temperature assume that the phase survives.

Wall time and hardware
The relaxation and the phonons at rest, under strain and at each volume, with their tests, in the learned potential, for S7 (30 atoms in the cell): 17 s on one H100 and 20 CPU cores, both shared with up to five other calculations.
